# A search for the voltage window for S60: SrCoCu3O4

Its self-consistent runs, the preliminary ones and those for corrections included. Energies and band edges depend on the cutoff and k-points, and different programs and functionals share no zero
| Program | Functional | Cutoff (eV) | Cell | Å³/atom | k-points | Energy (eV) | Pressure (GPa) | Largest force (eV/Å) |
| --- | --- | --- | --- | --- | --- | --- | --- | --- |
| VASP | r2scan+rvv10 (spin) | 500 | Co1Cu1O2 | 9.812 | 28 | −39.24350 |  | 2.4470 |
| VASP | r2scan+rvv10 (spin) | 600 | Co1Cu1O2 | 10.813 | 35 | −39.69738 | 0.169 | 0.0181 |
| VASP | r2scan+rvv10 | 500 | Co1Cu1O2 | 10.813 | 49 | −40.15103 |  | 1.9113 |
| VASP | r2scan+rvv10 (spin) | 500 | Co1Cu1O2 | 10.813 | 49 | −39.66591 |  | 0.0392 |
| VASP | r2scan+rvv10 (spin) | 500 | Co1Cu1O2 | 10.813 | 49 | −39.66591 |  | 0.0374 |
| VASP | r2scan+rvv10 (spin) | 500 | Co2Cu2O4 | 10.813 | 64 | −79.56245 |  | 0.3225 |
| VASP | r2scan+rvv10 (spin) | 500 | Co1Cu1O2 | 10.813 | 48 | −39.66749 |  | 0.0426 |
| VASP | r2scan+rvv10 (spin) | 500 | Co2Cu2O4 | 10.813 | 64 | −79.56251 |  | 0.3192 |
| VASP | r2scan+rvv10 (spin) | 500 | Co2Cu2O4 | 10.813 | 24 | −79.36574 |  | 0.0813 |
| VASP | r2scan+rvv10 (spin) | 500 | Co4Cu4O8 | 10.813 | 38 | −158.84919 |  | 0.2413 |
| VASP | r2scan+rvv10 (spin) | 500 | Co2Cu2O4 | 10.813 | 57 | −79.52525 |  | 0.4729 |
| VASP | r2scan+rvv10 (spin) | 500 | Co4Cu4O8 | 10.813 | 66 | −158.89254 |  | 0.1581 |
| VASP | r2scan+rvv10 (spin) | 500 | Co1Cu1O2 | 10.813 | 60 | −39.66673 |  | 0.0396 |
| VASP | r2scan+rvv10 | 600 | Co1Cu1O2 | 9.697 | 35 | −40.59644 | −0.027 | 0.0093 |
| VASP | r2scan+rvv10 | 600 | Co1Cu1O2 | 9.697 | 66 | −40.59691 | −0.117 | 0.0083 |
| VASP | r2scan+rvv10 (spin) | 500 | Co1Cu1O2 | 9.697 | 49 | −39.18510 |  | 2.5704 |
| VASP | r2scan+rvv10 (spin) | 500 | Co1Cu1O2 | 9.697 | 49 | −40.55959 |  | 0.0131 |
| VASP | r2scan+rvv10 (spin) | 500 | Co2Cu2O4 | 9.697 | 67 | −81.11891 |  | 0.0141 |
| VASP | r2scan+rvv10 (spin) | 500 | Co2Cu2O4 | 9.697 | 67 | −81.11891 |  | 0.0145 |
| VASP | r2scan+rvv10 (spin) | 500 | Co2Cu2O4 | 9.697 | 57 | −81.12028 |  | 0.0141 |
| VASP | r2scan+rvv10 (spin) | 500 | Co1Cu1O2 | 9.697 | 48 | −40.56024 |  | 0.0134 |
| VASP | r2scan+rvv10 (spin) | 600 | Co1Cu1O2 | 9.691 | 35 | −40.59638 | 0.030 | 0.0009 |
| VASP | r2scan+rvv10 (spin) | 600 | Co1Cu1O2 | 9.692 | 35 | −40.59639 | 0.101 | 0.0005 |
| VASP | r2scan+rvv10 (spin) | 500 | Sr2Cu2O4 | 14.267 | 16 | −98.96668 |  | 0.0604 |
| VASP | r2scan+rvv10 (spin) | 600 | Sr2Cu2O4 | 14.047 | 22 | −99.01411 | 0.021 | 0.0129 |
| VASP | r2scan+rvv10 (spin) | 600 | Sr2Cu2O4 | 14.046 | 22 | −99.01410 | −0.006 | 0.0133 |
| VASP | r2scan+rvv10 (spin) | 500 | Sr2Cu2O4 | 14.047 | 40 | −98.99516 |  | 0.2481 |
| VASP | r2scan+rvv10 | 500 | Sr2Cu2O4 | 14.047 | 40 | −98.97624 |  | 0.2541 |
| VASP | r2scan+rvv10 (spin) | 500 | Sr2Cu2O4 | 14.047 | 40 | −98.97620 |  | 0.2501 |
| VASP | r2scan+rvv10 (spin) | 500 | Sr4Cu4O8 | 14.047 | 28 | −197.95447 |  | 0.0581 |
| VASP | r2scan+rvv10 | 500 | Sr2Cu2O4 | 14.047 | 43 | −98.98448 |  | 0.4307 |
| VASP | r2scan+rvv10 (spin) | 500 | Sr4Cu4O8 | 14.047 | 50 | −198.33200 |  | 0.1606 |
| VASP | r2scan+rvv10 | 500 | Sr2Cu2O4 | 14.047 | 45 | −98.98464 |  | 0.4299 |
| VASP | r2scan+rvv10 (spin) | 500 | Sr4Cu4O8 | 14.047 | 28 | −197.99005 |  | 0.2693 |
| VASP | r2scan+rvv10 (spin) | 600 | Sr4Cu4O8 | 14.060 | 10 | −198.30923 | 0.042 | 0.0190 |
| VASP | r2scan+rvv10 (spin) | 500 | Li1Co1O2 | 7.942 | 28 | −35.35886 |  | 2.4518 |
| VASP | r2scan+rvv10 (spin) | 600 | Li1Co1O2 | 8.562 | 35 | −35.81367 | −0.284 | 0.0122 |
| VASP | r2scan+rvv10 | 500 | Li1Co1O2 | 8.562 | 50 | −36.30901 |  | 2.0902 |
| VASP | r2scan+rvv10 (spin) | 500 | Li1Co1O2 | 8.562 | 50 | −35.77056 |  | 0.0002 |
| VASP | r2scan+rvv10 (spin) | 500 | Li2Co2O4 | 8.562 | 66 | −71.52676 |  | 0.4418 |
| VASP | r2scan+rvv10 (spin) | 500 | Li2Co2O4 | 8.562 | 28 | −71.55524 |  | 0.0096 |
| VASP | r2scan+rvv10 (spin) | 500 | Li2Co2O4 | 8.562 | 61 | −71.53089 |  | 0.4440 |
| VASP | r2scan+rvv10 | 600 | Li1Co1O2 | 7.863 | 35 | −36.70993 | −0.030 | 0.0051 |
| VASP | r2scan+rvv10 | 600 | Li1Co1O2 | 7.863 | 88 | −36.70980 | −0.022 | 0.0036 |
| VASP | r2scan+rvv10 (spin) | 500 | Li1Co1O2 | 7.863 | 58 | −35.32530 |  | 2.5020 |
| VASP | r2scan+rvv10 (spin) | 500 | Li2Co2O4 | 7.863 | 73 | −73.32763 |  | 0.0174 |
| VASP | r2scan+rvv10 (spin) | 500 | Li1Co1O2 | 7.863 | 60 | −35.32212 |  | 2.5164 |
| VASP | r2scan+rvv10 (spin) | 500 | Li2Co2O4 | 7.863 | 30 | −70.66189 |  | 2.5064 |
| VASP | r2scan+rvv10 (spin) | 500 | Li2Co2O4 | 7.863 | 78 | −73.32872 |  | 0.0184 |
| VASP | r2scan+rvv10 (spin) | 600 | Li2Co2O4 | 7.865 | 20 | −73.41977 | 0.046 | 0.0004 |
| VASP | r2scan+rvv10 (spin) | 600 | Li2Co2O4 | 8.430 | 20 | −71.68969 | −0.023 | 0.0082 |
| VASP | r2scan+rvv10 (spin) | 600 | Li1Co1O2 | 8.552 | 35 | −35.81356 | −0.080 | 0.0124 |
| VASP | r2scan+rvv10 (spin) | 600 | Li1Co1O2 | 8.552 | 396 | −35.81213 | −0.100 | 0.0144 |
| VASP | r2scan+rvv10 (spin) | 500 | Sr2Cu1O3 | 14.462 | 17 | −81.14163 |  | 0.0992 |
| VASP | r2scan+rvv10 (spin) | 600 | Sr2Cu1O3 | 14.334 | 26 | −81.05845 | −0.146 | 0.0108 |
| VASP | r2scan+rvv10 | 500 | Sr2Cu1O3 | 14.334 | 40 | −81.15270 |  | 0.1151 |
| VASP | r2scan+rvv10 (spin) | 500 | Sr2Cu1O3 | 14.334 | 40 | −81.11507 |  | 0.0648 |
| VASP | r2scan+rvv10 (spin) | 500 | Sr2Cu1O3 | 14.334 | 40 | −81.11494 |  | 0.0708 |
| VASP | r2scan+rvv10 (spin) | 500 | Sr4Cu2O6 | 14.334 | 39 | −162.44167 |  | 0.0568 |
| VASP | r2scan+rvv10 (spin) | 500 | Sr2Cu1O3 | 14.334 | 49 | −81.11515 |  | 0.0641 |
| VASP | r2scan+rvv10 (spin) | 500 | Sr2Cu1O3 | 14.334 | 49 | −81.11509 |  | 0.0659 |
| VASP | r2scan+rvv10 (spin) | 500 | Sr4Cu2O6 | 14.334 | 27 | −162.22462 |  | 0.0799 |
| VASP | r2scan+rvv10 (spin) | 500 | Sr4Cu2O6 | 14.334 | 39 | −162.22776 |  | 0.0597 |
| VASP | r2scan+rvv10 (spin) | 500 | Sr2Cu1O3 | 14.334 | 48 | −81.15233 |  | 0.1149 |
| VASP | r2scan+rvv10 (spin) | 500 | Sr2Cu1O3 | 14.334 | 48 | −81.11464 |  | 0.0663 |
| VASP | r2scan+rvv10 (spin) | 500 | Sr4Cu2O6 | 14.334 | 39 | −162.43886 |  | 0.0547 |
| VASP | r2scan+rvv10 (spin) | 500 | Sr2Cu1O3 | 14.334 | 48 | −81.14289 |  | 0.1039 |
| VASP | r2scan+rvv10 (spin) | 500 | Sr2Cu1O3 | 14.334 | 48 | −81.14289 |  | 0.1041 |
| VASP | r2scan+rvv10 (spin) | 600 | Sr4Cu2O6 | 14.334 | 39 | −162.42392 | −0.261 | 0.0611 |
| VASP | r2scan+rvv10 (spin) | 500 | Sr2Cu3O5 | 13.140 | 14 | −116.83040 |  | 0.0753 |
| VASP | r2scan+rvv10 (spin) | 600 | Sr2Cu3O5 | 13.012 | 18 | −116.79939 | −0.071 | 0.0051 |
| VASP | r2scan+rvv10 | 500 | Sr2Cu3O5 | 13.012 | 27 | −116.80950 |  | 0.1953 |
| VASP | r2scan+rvv10 (spin) | 500 | Sr2Cu3O5 | 13.012 | 27 | −116.82128 |  | 0.0838 |
| VASP | r2scan+rvv10 (spin) | 500 | Sr2Cu3O5 | 13.012 | 27 | −116.81662 |  | 0.2720 |
| VASP | r2scan+rvv10 (spin) | 500 | Sr4Cu6O10 | 13.012 | 18 | −233.65290 |  | 0.1194 |
| VASP | r2scan+rvv10 (spin) | 500 | Sr2Cu3O5 | 13.012 | 33 | −116.82213 |  | 0.0939 |
| VASP | r2scan+rvv10 (spin) | 500 | Sr4Cu6O10 | 13.012 | 18 | −234.07882 |  | 0.3944 |
| VASP | r2scan+rvv10 (spin) | 500 | Sr4Cu6O10 | 13.012 | 18 | −233.63524 |  | 0.2057 |
| VASP | r2scan+rvv10 (spin) | 500 | Sr4Cu6O10 | 13.012 | 18 | −233.63888 |  | 0.2006 |
| VASP | r2scan+rvv10 (spin) | 600 | Sr4Cu6O10 | 12.995 | 9 | −234.07000 | −0.040 | 0.0057 |
